# Phonons of S245 in DFT: PoGeO3

Calculated with VASP (r²SCAN+rVV10) and phonopy.

## The displacements

| Run | Atom | Displacement (Å) | Energy above the undisplaced cell (meV) | Restoring force over displacement (eV/Å²) | Electronic steps |
| --- | --- | --- | --- | --- | --- |
| 1 | O 1 | −0.0123 0.0158 −0.0001 | 7.34 | 36.388 | 14 |
| 2 | O 1 | 0.0119 0.0023 −0.0159 | 2.97 | 14.857 | 13 |
| 3 | O 1 | −0.0031 −0.0118 −0.0158 | 1.28 | 6.460 | 13 |
| 4 | O 4 | −0.0123 0.0158 −0.0001 | 0.94 | 4.771 | 13 |
| 5 | O 4 | 0.0119 0.0023 −0.0159 | 4.53 | 23.501 | 37 |
| 6 | O 4 | −0.0031 −0.0118 −0.0158 | 2.07 | 10.771 | 13 |
| 7 | O 7 | −0.0123 0.0158 −0.0001 | 1.12 | 5.681 | 13 |
| 8 | O 7 | 0.0119 0.0023 −0.0159 | 3.97 | 19.792 | 13 |
| 9 | O 7 | −0.0031 −0.0118 −0.0158 | 4.45 | 22.910 | 13 |
| 10 | O 10 | −0.0123 0.0158 −0.0001 | 3.78 | 18.723 | 12 |
| 11 | O 10 | 0.0119 0.0023 −0.0159 | 0.68 | 3.532 | 14 |
| 12 | O 10 | −0.0031 −0.0118 −0.0158 | 4.49 | 22.735 | 44 |
| 13 | O 13 | −0.0123 0.0158 −0.0001 | 7.35 | 37.237 | 13 |
| 14 | O 13 | 0.0119 0.0023 −0.0159 | 2.87 | 14.517 | 23 |
| 15 | O 13 | −0.0031 −0.0118 −0.0158 | 1.34 | 6.607 | 13 |
| 16 | O 16 | −0.0123 0.0158 −0.0001 | 1.96 | 9.606 | 13 |
| 17 | O 16 | 0.0119 0.0023 −0.0159 | 1.30 | 6.788 | 14 |
| 18 | O 16 | −0.0031 −0.0118 −0.0158 | 3.60 | 17.764 | 13 |
| 19 | O 19 | −0.0123 0.0158 −0.0001 | 0.92 | 4.607 | 17 |
| 20 | O 19 | 0.0119 0.0023 −0.0159 | 4.85 | 24.869 | 15 |
| 21 | O 19 | −0.0031 −0.0118 −0.0158 | 2.21 | 11.190 | 15 |
| 22 | O 22 | −0.0123 0.0158 −0.0001 | 1.92 | 9.638 | 13 |
| 23 | O 22 | 0.0119 0.0023 −0.0159 | 1.35 | 6.791 | 17 |
| 24 | O 22 | −0.0031 −0.0118 −0.0158 | 3.50 | 17.672 | 14 |
| 25 | O 25 | −0.0123 0.0158 −0.0001 | 3.82 | 18.741 | 13 |
| 26 | O 25 | 0.0119 0.0023 −0.0159 | 0.65 | 3.626 | 11 |
| 27 | O 25 | −0.0031 −0.0118 −0.0158 | 4.21 | 21.377 | 13 |
| 28 | O 28 | −0.0123 0.0158 −0.0001 | 1.11 | 5.628 | 15 |
| 29 | O 28 | 0.0119 0.0023 −0.0159 | 4.19 | 20.885 | 13 |
| 30 | O 28 | −0.0031 −0.0118 −0.0158 | 4.80 | 23.131 | 13 |
| 31 | O 31 | −0.0123 0.0158 −0.0001 | 3.42 | 17.100 | 13 |
| 32 | O 31 | 0.0119 0.0023 −0.0159 | 3.23 | 16.317 | 14 |
| 33 | O 31 | −0.0031 −0.0118 −0.0158 | 4.37 | 21.896 | 15 |
| 34 | O 34 | −0.0123 0.0158 −0.0001 | 3.54 | 17.643 | 13 |
| 35 | O 34 | 0.0119 0.0023 −0.0159 | 3.07 | 15.286 | 16 |
| 36 | O 34 | −0.0031 −0.0118 −0.0158 | 4.14 | 20.965 | 16 |
| 37 | Ge 37 | −0.0123 0.0158 −0.0001 | 8.77 | 43.520 | 15 |
| 38 | Ge 37 | 0.0119 0.0023 −0.0159 | 7.19 | 34.992 | 12 |
| 39 | Ge 37 | −0.0031 −0.0118 −0.0158 | 5.95 | 27.808 | 13 |
| 40 | Ge 40 | −0.0123 0.0158 −0.0001 | 6.07 | 32.123 | 18 |
| 41 | Ge 40 | 0.0119 0.0023 −0.0159 | 6.21 | 31.780 | 20 |
| 42 | Ge 40 | −0.0031 −0.0118 −0.0158 | 6.86 | 33.409 | 12 |
| 43 | Ge 43 | −0.0123 0.0158 −0.0001 | 6.32 | 29.735 | 13 |
| 44 | Ge 43 | 0.0119 0.0023 −0.0159 | 6.33 | 33.180 | 14 |
| 45 | Ge 43 | −0.0031 −0.0118 −0.0158 | 6.45 | 33.866 | 13 |
| 46 | Ge 46 | −0.0123 0.0158 −0.0001 | 8.38 | 42.600 | 13 |
| 47 | Ge 46 | 0.0119 0.0023 −0.0159 | 6.87 | 34.346 | 14 |
| 48 | Ge 46 | −0.0031 −0.0118 −0.0158 | 5.00 | 26.916 | 14 |
| 49 | Po 49 | −0.0123 0.0158 −0.0001 | 0.92 | 4.803 | 13 |
| 50 | Po 49 | 0.0119 0.0023 −0.0159 | 1.72 | 8.757 | 14 |
| 51 | Po 49 | −0.0031 −0.0118 −0.0158 | 2.07 | 10.148 | 13 |
| 52 | Po 52 | −0.0123 0.0158 −0.0001 | 2.96 | 14.780 | 15 |
| 53 | Po 52 | 0.0119 0.0023 −0.0159 | 1.88 | 10.079 | 12 |
| 54 | Po 52 | −0.0031 −0.0118 −0.0158 | 2.74 | 13.285 | 14 |
| 55 | Po 55 | −0.0123 0.0158 −0.0001 | 0.96 | 4.707 | 15 |
| 56 | Po 55 | 0.0119 0.0023 −0.0159 | 1.84 | 8.318 | 13 |
| 57 | Po 55 | −0.0031 −0.0118 −0.0158 | 2.04 | 10.287 | 13 |
| 58 | Po 58 | −0.0123 0.0158 −0.0001 | 2.87 | 15.322 | 12 |
| 59 | Po 58 | 0.0119 0.0023 −0.0159 | 2.07 | 9.805 | 14 |
| 60 | Po 58 | −0.0031 −0.0118 −0.0158 | 2.90 | 14.098 | 14 |
| 61 | O 1 | 0.0123 −0.0158 0.0001 | 7.37 | 37.202 | 14 |
| 62 | O 1 | −0.0119 −0.0023 0.0159 | 2.91 | 14.564 | 11 |
| 63 | O 1 | 0.0031 0.0118 0.0158 | 1.33 | 6.603 | 16 |
| 64 | O 4 | 0.0123 −0.0158 0.0001 | 0.92 | 4.610 | 13 |
| 65 | O 4 | −0.0119 −0.0023 0.0159 | 4.92 | 24.887 | 14 |
| 66 | O 4 | 0.0031 0.0118 0.0158 | 2.30 | 11.171 | 14 |
| 67 | O 7 | 0.0123 −0.0158 0.0001 | 1.13 | 5.621 | 18 |
| 68 | O 7 | −0.0119 −0.0023 0.0159 | 4.16 | 20.852 | 12 |
| 69 | O 7 | 0.0031 0.0118 0.0158 | 4.75 | 23.096 | 14 |
| 70 | O 10 | 0.0123 −0.0158 0.0001 | 3.69 | 18.778 | 26 |
| 71 | O 10 | −0.0119 −0.0023 0.0159 | 0.75 | 3.631 | 14 |
| 72 | O 10 | 0.0031 0.0118 0.0158 | 4.31 | 21.367 | 15 |
| 73 | O 13 | 0.0123 −0.0158 0.0001 | 7.37 | 36.432 | 13 |
| 74 | O 13 | −0.0119 −0.0023 0.0159 | 3.00 | 14.861 | 12 |
| 75 | O 13 | 0.0031 0.0118 0.0158 | 1.29 | 6.475 | 11 |
| 76 | O 16 | 0.0123 −0.0158 0.0001 | 1.86 | 9.620 | 19 |
| 77 | O 16 | −0.0119 −0.0023 0.0159 | 1.33 | 6.808 | 35 |
| 78 | O 16 | 0.0031 0.0118 0.0158 | 3.47 | 17.643 | 13 |
| 79 | O 19 | 0.0123 −0.0158 0.0001 | 0.88 | 4.777 | 13 |
| 80 | O 19 | −0.0119 −0.0023 0.0159 | 4.77 | 23.443 | 20 |
| 81 | O 19 | 0.0031 0.0118 0.0158 | 2.13 | 10.772 | 16 |
| 82 | O 22 | 0.0123 −0.0158 0.0001 | 1.91 | 9.607 | 22 |
| 83 | O 22 | −0.0119 −0.0023 0.0159 | 1.36 | 6.799 | 14 |
| 84 | O 22 | 0.0031 0.0118 0.0158 | 3.58 | 17.773 | 12 |
| 85 | O 25 | 0.0123 −0.0158 0.0001 | 3.67 | 18.701 | 12 |
| 86 | O 25 | −0.0119 −0.0023 0.0159 | 0.69 | 3.517 | 14 |
| 87 | O 25 | 0.0031 0.0118 0.0158 | 4.61 | 22.746 | 14 |
| 88 | O 28 | 0.0123 −0.0158 0.0001 | 1.14 | 5.685 | 13 |
| 89 | O 28 | −0.0119 −0.0023 0.0159 | 3.94 | 19.776 | 15 |
| 90 | O 28 | 0.0031 0.0118 0.0158 | 4.40 | 22.918 | 16 |
| 91 | O 31 | 0.0123 −0.0158 0.0001 | 3.50 | 17.616 | 18 |
| 92 | O 31 | −0.0119 −0.0023 0.0159 | 3.09 | 15.279 | 12 |
| 93 | O 31 | 0.0031 0.0118 0.0158 | 4.16 | 20.932 | 14 |
| 94 | O 34 | 0.0123 −0.0158 0.0001 | 3.41 | 17.102 | 12 |
| 95 | O 34 | −0.0119 −0.0023 0.0159 | 3.25 | 16.309 | 14 |
| 96 | O 34 | 0.0031 0.0118 0.0158 | 4.33 | 21.855 | 21 |
| 97 | Ge 37 | 0.0123 −0.0158 0.0001 | 8.41 | 42.538 | 13 |
| 98 | Ge 37 | −0.0119 −0.0023 0.0159 | 6.68 | 34.345 | 12 |
| 99 | Ge 37 | 0.0031 0.0118 0.0158 | 5.01 | 27.026 | 14 |
| 100 | Ge 40 | 0.0123 −0.0158 0.0001 | 6.19 | 29.703 | 14 |
| 101 | Ge 40 | −0.0119 −0.0023 0.0159 | 6.44 | 33.212 | 13 |
| 102 | Ge 40 | 0.0031 0.0118 0.0158 | 6.64 | 33.881 | 12 |
| 103 | Ge 43 | 0.0123 −0.0158 0.0001 | 5.96 | 32.065 | 5 |
| 104 | Ge 43 | −0.0119 −0.0023 0.0159 | 6.41 | 31.810 | 14 |
| 105 | Ge 43 | 0.0031 0.0118 0.0158 | 7.05 | 33.396 | 13 |
| 106 | Ge 46 | 0.0123 −0.0158 0.0001 | 8.83 | 43.513 | 12 |
| 107 | Ge 46 | −0.0119 −0.0023 0.0159 | 7.01 | 34.998 | 13 |
| 108 | Ge 46 | 0.0031 0.0118 0.0158 | 5.87 | 27.811 | 12 |
| 109 | Po 49 | 0.0123 −0.0158 0.0001 | 0.99 | 4.709 | 13 |
| 110 | Po 49 | −0.0119 −0.0023 0.0159 | 1.65 | 8.332 | 12 |
| 111 | Po 49 | 0.0031 0.0118 0.0158 | 2.01 | 10.286 | 22 |
| 112 | Po 52 | 0.0123 −0.0158 0.0001 | 3.06 | 15.321 | 12 |
| 113 | Po 52 | −0.0119 −0.0023 0.0159 | 2.10 | 9.798 | 13 |
| 114 | Po 52 | 0.0031 0.0118 0.0158 | 2.72 | 14.068 | 16 |
| 115 | Po 55 | 0.0123 −0.0158 0.0001 | 0.95 | 4.806 | 13 |
| 116 | Po 55 | −0.0119 −0.0023 0.0159 | 1.55 | 8.599 | 15 |
| 117 | Po 55 | 0.0031 0.0118 0.0158 | 2.04 | 10.168 | 16 |
| 118 | Po 58 | 0.0123 −0.0158 0.0001 | 3.14 | 14.775 | 12 |
| 119 | Po 58 | −0.0119 −0.0023 0.0159 | 1.91 | 10.089 | 13 |
| 120 | Po 58 | 0.0031 0.0118 0.0158 | 2.58 | 13.303 | 12 |

## The run that the report quotes

```
DAV:   7    -0.115290276779E+04   -0.41665E-03   -0.50908E-03 10784   0.452E-01    0.191E-01
DAV:   8    -0.115290309716E+04   -0.32937E-03   -0.32666E-03  9776   0.268E-01    0.127E-01
DAV:   9    -0.115290313055E+04   -0.33393E-04   -0.25000E-04  9520   0.124E-01    0.875E-02
DAV:  10    -0.115290315165E+04   -0.21097E-04   -0.95507E-05  7048   0.111E-01    0.432E-02
DAV:  11    -0.115290316045E+04   -0.87954E-05   -0.65938E-05  6568   0.677E-02    0.291E-02
DAV:  12    -0.115290316529E+04   -0.48457E-05   -0.33154E-05  5760   0.211E-02    0.223E-02
DAV:  13    -0.115290316571E+04   -0.42227E-06   -0.32823E-06  4072   0.113E-02
   1 F= -.11529032E+04 E0= -.11529032E+04  d E =-.234859E-48
```

```
  FREE ENERGIE OF THE ION-ELECTRON SYSTEM (eV)
  ---------------------------------------------------
  free  energy   TOTEN  =     -1152.90316571 eV

  energy  without entropy=    -1152.90316571  energy(sigma->0) =    -1152.90316571
 POSITION                                       TOTAL-FORCE (eV/Angst)
 -----------------------------------------------------------------------------------
      2.63629     -0.11616    -11.04224         0.001874     -0.004569      0.003767
     -5.10491      6.32701     -2.42040        -0.000997     -0.000521     -0.005040
     -2.07369     -0.12033    -11.04863         0.001243     -0.002698      0.000735
     -1.41553     -1.19559     -3.84675         0.003344     -0.003649     -0.002319
     -2.68868      6.47539     -3.88485        -0.005800     -0.001539     -0.003212
      0.34255      0.02804    -12.51309        -0.004344     -0.004366      0.001027
      0.27020      0.06613     -5.14567        -0.003510     -0.010788     -0.006025
     -2.68170      1.28559    -13.81840        -0.005670     -0.002602     -0.004186
      2.02828      1.28977    -13.81201        -0.007306     -0.021638      0.003727
     -5.10063      5.10369     -5.28409         0.019603      0.244582      0.094183
     -0.39066      5.10786     -5.27770         0.001635      0.003458     -0.001591
      2.64057     -1.33949    -13.90594         0.003877     -0.004408     -0.000708
     -3.83005      2.55946     -6.29659        -0.289346      0.189335      0.075103
      0.87992      2.56364     -6.29020         0.003505     -0.000482     -0.001184
      3.91115     -3.88371    -14.91844        -0.001428      0.008475     -0.004658
     -1.06812      6.12943    -10.02962         0.002573      0.004944     -0.000793
     -2.82619      4.90579     -1.36328         0.005385      0.002521      0.003377
      0.20503     -1.54155     -9.99152         0.005881     -0.000004      0.005181
      0.22150      3.63890    -13.49197         0.007005      0.055912     -0.031190
     -1.53657      2.41527     -4.82563         0.023922      0.001555      0.008406
      1.49465     -4.03208    -13.45387         0.001380     -0.000807     -0.001347
     -0.12556     -3.68636     -7.30934        -0.088557      0.078107     -0.129472
     -1.39871      3.98462     -7.34745         0.005612      0.004927     -0.004629
      1.63251     -2.46273    -15.97568         0.001228     -0.004105     -0.000077
      3.90548     -2.66065    -12.05395         0.000389      0.001379     -0.005800
     -3.83572      3.78252     -3.43210         0.003674      0.008659      0.007118
     -0.80450     -2.66482    -12.06034         0.003265     -0.003197     -0.000747
     -1.46421      2.37679    -12.19354         0.000839     -0.000782      0.007861
     -3.22228      1.15315     -3.52720         0.007113     -0.003476      0.021142
      1.48770      1.15733     -3.52081         0.000992      0.000257      0.005083
      0.96175      2.10147    -10.78303         0.000150     -0.000663      0.003582
     -0.79632      0.87783     -2.11669         0.008712      0.002883      0.012185
     -3.74823      2.09730    -10.78942        -0.001330     -0.000168     -0.003605
     -2.15579      0.34168     -6.55606         0.022905     -0.026496     -0.006608
      2.55419      0.34585     -6.54967        -0.002776     -0.000613      0.000432
     -0.39771      1.56531    -15.22240        -0.004843     -0.004467     -0.002793
      4.08387     -0.99988    -11.46894         0.001487     -0.003129      0.029808
     -3.65734      5.44329     -2.84709         0.029099     -0.003667      0.036316
     -0.62611     -1.00405    -11.47533         0.025586      0.016736      0.009520
     -1.19290      2.55781    -14.00030         0.009802      0.015475      0.005878
     -2.95098      1.33418     -5.33396        -0.067060      0.088842     -0.041360
      1.75900      1.33835     -5.32757        -0.004458      0.016965      0.014195
     -0.00112     -0.11472     -3.33875         0.006923     -0.015867     -0.004736
     -2.95303      1.10475    -12.01148         0.010358     -0.012323     -0.021871
      1.75695      1.10892    -12.00509        -0.001989     -0.002328     -0.013456
     -5.28981      3.45878     -5.87006         0.446526     -0.722210     -0.002430
     -0.56753      3.44719     -5.86357        -0.049088     -0.020623     -0.004135
      2.46369     -3.00016    -14.49181        -0.026651     -0.005047     -0.018936
     -2.57381      2.88957     -8.94871        -0.011340      0.002522      0.024800
      2.13617      2.89374     -8.94232        -0.001613      0.003003     -0.000232
     -1.30066     -4.78142     -8.91061        -0.019999     -0.018137     -0.025591
     -0.59016     -1.49095     -6.37931        -0.065903      0.133933     -0.031525
     -1.86331      6.18004     -6.41741         0.016121     -0.001230     -0.002229
      1.16791     -0.26731    -15.04565         0.008890      0.021071      0.004581
      1.38126     -0.44599     -8.39124        -0.005565     -0.002429      0.001023
      0.10812      7.22499     -8.42934        -0.004232     -0.004875      0.007599
     -3.32871     -0.45016     -8.39763        -0.001925     -0.003727      0.008132
     -0.60333      3.93336    -10.96069         0.000752      0.001073      0.000164
     -2.36141      2.70972     -2.29434        -0.017462      0.005368     -0.013156
      0.66982     -3.73763    -10.92258         0.001543      0.005646      0.000715
 -----------------------------------------------------------------------------------
    total drift:                               -0.006192     -0.005520     -0.006051
```

## Frequencies at the wave vectors that the supercell holds, in THz

(0.333, 0.333, 0.333): 1.21 1.33 1.65 1.72 1.89 2.09 2.19 2.52 2.54 2.97 3.19 3.58 3.80 3.96 4.23 4.38 4.66 4.79 4.94 5.20 5.74 6.07 6.15 6.29 6.56 6.69 7.28 7.62 7.84 8.24 8.52 8.74 9.16 9.53 10.26 10.29 11.46 11.96 12.10 13.14 13.64 14.01 14.42 14.96 15.38 15.87 16.59 17.32 18.91 19.96 20.09 21.33 21.88 22.60 22.65 22.91 24.53 24.82 25.95 26.09
